# Carrier masses: CoSn4S2N2O12, polymorph S15

The nominal charges in CoSn4S2N2O12 are Co +2, Sn +4, S +6, N -3 and O -2.

Band edges (VASP, r²SCAN+U without spin–orbit coupling; interpolated by BoltzTraP2)
| State | Share that it stands for at 300 K | k-points | Valence top (eV) | Conduction bottom (eV) | Gap (eV) | Fit's miss at held-out points (meV) |
| --- | --- | --- | --- | --- | --- | --- |
| S15 | 1.00 | 125 | 3.053 | 4.176 | 1.123 | 0.2 |

Spins
U − J is 2.4 eV on Co d, as fixed by matching HSE06's moment in this compound. The moments were started opposed, as in the lowest of the calculated orders that fit this cell, and the cell ended with 0.0 μB. That state is kept at every temperature.

Effective masses at 300 K and a net doping of 10¹⁷ per cm³, in mₑ (BoltzTraP2; the conductivity mass is the harmonic mean of three perpendicular axes; k and [u v w], a lattice direction within 8°, refer to the cell that was run, which may be oblique and unlike the conventional one, and directions in round brackets are Cartesian in its frame; ± is the largest change with a tenth of the k-points left out)
| State | Carriers | Edge at k | Valleys there, with spin | Band's width (eV) | Conductivity mass | Lightest | Heaviest | Density-of-states mass |
| --- | --- | --- | --- | --- | --- | --- | --- | --- |
| S15 | holes | (0.5, 0.5, 0.5) | 1 | 0.45 | 3.05 ± 0.01 | 1.6 along [0 1 0] | over 30 along [0 1 2] | 2.7 |
| S15 | electrons | (0, 0, 0) | 2 | 1.75 | 0.555 ± 0.001 | 0.32 along [0 1 0] | over 30 along [0 1 2] | 0.85 |

The undoped crystal, with the gap for atoms at rest as these bands have it
| State | T (K) | Gap (eV) | N_c (per cm³) | N_v (per cm³) | Carriers of each kind (per cm³) |
| --- | --- | --- | --- | --- | --- |
| S15 | 300 | 1.12 | 2.0×10¹⁹ | 1.1×10²⁰ | 1.7×10¹⁰ |
| S15 | 600 | 1.12 | 4.0×10¹⁹ | 2.3×10²⁰ | 1.9×10¹⁵ |
| S15 | 900 | 1.12 | 6.2×10¹⁹ | 3.8×10²⁰ | 1.1×10¹⁷ |

The doped crystal at 300 K with one time between collisions (none for a conductivity mass over 3, and no Hall factor across an axis with such a mass)
| State | Carriers | Hall factor at 10¹⁷, for a field along the lightest, middle and heaviest axes |
| --- | --- | --- |
| S15 | electrons | none, none, 1.00 |

No mobility from the Boltzmann equation
For holes and electrons: Moments that heat has disordered would scatter the carriers and change their bands, which this calculation leaves out.

The open shells' filling is the one in which this run settled, from one start. If another filling lies lower, the gap could differ, and the masses by far more than their error bars.

Wall time and hardware
VASP, r²SCAN+U, the density and the bands at 125 k-points, with their fit; 42 atoms; 15209 s on 16 CPUs (AMD EPYC)
BoltzTraP2, four fits of the bands with their transport sums; 42 atoms; 19 s on 4 CPUs (AMD EPYC)
BoltzTraP2, one fit with the sums for the Hall factor; 42 atoms; 10 s on 16 CPUs (AMD EPYC)
